# A search for hops corrected by DFT for S1: Ba5VSe4N2

Its self-consistent runs
| Program | Functional | Cutoff (eV) | Cell | Å³/atom | k-points | Energy (eV) | Pressure (GPa) | Largest force (eV/Å) |
| --- | --- | --- | --- | --- | --- | --- | --- | --- |
